# Thermal conductivity of the lattice: Mg5Sn4O2F14, polymorph S58

The nominal charges in Mg5Sn4O2F14 are Mg +2, Sn +2, O -2 and F -1.

Thermal conductivity of the lattice of polymorph S58, from three-phonon and isotope scattering in the learned potential (phono3py, relaxation times, with the terms between branches)
Polymorph S58's values are those of ordering S58 (P1, 25 atoms) alone. It stands for 100% of the weight at 300 K, which is its own and that of any other orderings that weren't calculated and are assigned to it. It is periodic, so disorder among the sites isn't included.
| T (K) | Mean over directions (W/(m K)) | Share from coherence between branches |
| --- | --- | --- |
| 100 | 6.13 | 2% |
| 200 | 2.77 | 12% |
| 300 | 2.01 | 23% |
| 600 | 1.39 | 46% |
| 900 | 1.20 | 58% |

At 300 K, in W/(m K)
| Mean | Error bar | Along a | Along b | Along c | Mean with 30 nm grains |
| --- | --- | --- | --- | --- | --- |
| 2.0 | ±0.9 | 2.23 | 2.63 | 1.17 | 1.35 |

Sources of the error bar of S58, added in quadrature
| Source | Arithmetic | Change (W/(m K)) |
| --- | --- | --- |
| Mesh, carried on to an endless one | (2.014 − 1.788)/(∛(216/108) − 1) | 0.869 |
| Range of the constants | 1.525 − 1.788 | −0.263 |

Diffusivity κ/C and effusivity √(κC) of S58, from the mean conductivity and the harmonic heat capacity
| T (K) | κ (W/(m K)) | C (MJ/(m³ K)) | Diffusivity (mm²/s) | Effusivity (W √s/(m² K)) |
| --- | --- | --- | --- | --- |
| 100 | 6.13 | 1.20 | 5.11 | 2710 |
| 300 | 2.01 | 2.52 | 0.801 | 2250 |
| 600 | 1.39 | 2.86 | 0.485 | 1990 |

The modes of S58 at 300 K, with medians weighted by the heat carried as particles
| Median frequency (THz) | Speed (km/s) | Lifetime (ps) | Mean free path (nm) |
| --- | --- | --- | --- |
| 1.2 | 2.17 | 10 | 21 |

Anharmonicity of S58
| T (K) | Width ÷ frequency, capped at 100%, mean by heat capacity | Heat capacity in overdamped modes | Anharmonic share of the rms force |
| --- | --- | --- | --- |
| 100 | 0.7% | 0.0% | 22% |
| 300 | 3.1% | 0.0% | 29% |
| 600 | 6.4% | 0.0% | 39% |

Limits and warnings
The bar is the mean's alone, and covers the mesh and the range of the third-order constants, but those constants weren't tested against DFT for S58. It doesn't cover the harmonic supercell's size, four-phonon scattering, the shift of frequencies with temperature or defects, which may matter more.
In S58 a coarser mesh changes the value at 300 K by −11%, so it isn't converged to better than that.
With the force constants interpolated between the supercell's own wave vectors, S58 has imaginary modes down to 0.41i THz, which are left out of any sum that meets them. At q = (−1/21, −1/21, −1/7) in the conventional cell's reciprocal axes, interpolation gives 0.41i THz, and a supercell that holds that wave vector gives 0.36 THz. So that mode is an artefact of the interpolation. False softness tends to overstate the atoms' thermal motion, and makes other values that hang on the lowest modes less sure.
For Mg in S58 40% of the rms force isn't harmonic at 600 K, so that element's motion is rough from there.
No separate long-range electric term is added to the phonons, so the splitting of longitudinal from transverse optical modes is missing at Γ and rough near it.
The values are for a perfect crystal, and assume that the phase survives at each temperature.

Wall time and hardware
The test of anharmonicity, the third-order constants and phono3py's three runs, in the learned potential, for S58 (25 atoms in the cell): 654 s on one H100 and 20 CPU cores, both shared with up to five other calculations.


